# Powder patterns and thermal motion: Na3Li3In3Ga3Cu4C4, polymorph F1-15

DFT here is VASP in r²SCAN+rVV10.

The nominal charges in Na3Li3In3Ga3Cu4C4 are Na +1, Li +1, In +1, Ga +1, Cu +1 and C -4.

Conventional cell of polymorph F1-15 at 300 K, from DFT's static cell and the learned potential's expansion by zero-point and thermal motion together
| Space group | a (Å) | b | c | α (°) | β | γ |
| --- | --- | --- | --- | --- | --- | --- |
| P1 | 6.342 | 9.550 | 17.658 | 91.5 | 96.9 | 104.1 |

Its highest X-ray peaks from 2θ = 3.1° to 70°, simulated for a wavelength of 1.5406 Å and lines 0.12° wide, each given by the reflection that adds the most at its top, and how far the learned potential's own cell would shift that
| h k l | d (Å) | 2θ (°) | Peak's height (highest = 100) | Shift in 2θ (°) |
| --- | --- | --- | --- | --- |
| 0 0 1 | 17.499 | 5.05 | 100 | −0.01 |
| 1 1 2 | 3.869 | 22.97 | 1 | −0.09 |
| 1 1 −7 | 2.324 | 38.72 | 1 | −0.06 |
| 2 2 −1 | 2.316 | 38.86 | 1 | −0.14 |
| 2 −1 5 | 2.212 | 40.75 | 1 | −0.25 |
| 2 −4 0 | 2.112 | 42.78 | 2 | −0.26 |

Mean square displacements in F1-15 at 300 K, in the learned potential (Å²)
| Li | C | Na | Cu | Ga | In |
| --- | --- | --- | --- | --- | --- |
| 0.0217 | 0.0175 | 0.0275 | 0.0177 | 0.0199 | 0.0194 |

Limits and warnings
Texture, absorption, anomalous scattering and diffuse scattering are left out.
Neutrons are strongly absorbed by natural In, and that absorption is left out.
In F1-15 59% of the rms force at 300 K isn't harmonic, so its values at that temperature and above are rough.
No separate long-range electric term is added to the phonons, so the splitting of longitudinal from transverse optical modes is missing at Γ and rough near it.


DFT did not finish relaxing F1-15, so its peaks' angles, and their shifts in the learned potential's cell, are for a cell that
  isn't at DFT's minimum.